# Phonons of MnS2 in DFT: Mn2Si3S9O

Calculated with VASP (r²SCAN+rVV10) and phonopy.

## The displacements

| Run | Atom | Displacement (Å) | Energy above the undisplaced cell (meV) | Restoring force over displacement (eV/Å²) | Electronic steps |
| --- | --- | --- | --- | --- | --- |
| 1 | Mn 1 | −0.0097 −0.0132 −0.0115 | 2.61 | 13.113 | 21 |
| 2 | Mn 1 | 0.0166 −0.0019 −0.0109 | 2.62 | 13.114 | 21 |
| 3 | Mn 1 | 0.0148 −0.0087 0.0103 | 2.62 | 13.295 | 21 |
| 4 | S 19 | −0.0097 −0.0132 −0.0115 | 1.69 | 8.781 | 21 |
| 5 | S 19 | 0.0166 −0.0019 −0.0109 | 1.72 | 8.754 | 21 |
| 6 | S 19 | 0.0148 −0.0087 0.0103 | 1.77 | 8.358 | 21 |
| 7 | S 37 | −0.0097 −0.0132 −0.0115 | 1.61 | 8.772 | 21 |
| 8 | S 37 | 0.0166 −0.0019 −0.0109 | 1.68 | 8.740 | 21 |
| 9 | S 37 | 0.0148 −0.0087 0.0103 | 1.74 | 8.358 | 21 |
| 10 | Mn 1 | 0.0097 0.0132 0.0115 | 2.63 | 13.122 | 21 |
| 11 | Mn 1 | −0.0166 0.0019 0.0109 | 2.64 | 13.120 | 21 |
| 12 | Mn 1 | −0.0148 0.0087 −0.0103 | 2.72 | 13.316 | 21 |
| 13 | S 19 | 0.0097 0.0132 0.0115 | 1.74 | 8.258 | 21 |
| 14 | S 19 | −0.0166 0.0019 0.0109 | 1.70 | 8.242 | 21 |
| 15 | S 19 | −0.0148 0.0087 −0.0103 | 1.65 | 8.663 | 21 |
| 16 | S 37 | 0.0097 0.0132 0.0115 | 1.81 | 8.248 | 21 |
| 17 | S 37 | −0.0166 0.0019 0.0109 | 1.74 | 8.231 | 21 |
| 18 | S 37 | −0.0148 0.0087 −0.0103 | 1.68 | 8.653 | 21 |

## The run that the report quotes

```
DAV:  15    -0.614156573082E+03   -0.12786E-03   -0.33361E-03 16792   0.570E-01    0.225E-01
DAV:  16    -0.614156448255E+03    0.12483E-03   -0.11161E-03 17112   0.344E-01    0.981E-02
DAV:  17    -0.614156557495E+03   -0.10924E-03   -0.53711E-04 18032   0.101E-01    0.325E-02
DAV:  18    -0.614156592699E+03   -0.35204E-04   -0.65990E-05 15920   0.645E-02    0.172E-02
DAV:  19    -0.614156601584E+03   -0.88853E-05   -0.44258E-06  8304   0.289E-02    0.141E-02
DAV:  20    -0.614156609073E+03   -0.74891E-05   -0.11871E-05  9240   0.194E-02    0.850E-03
DAV:  21    -0.614156610108E+03   -0.10347E-05   -0.17413E-06  7280   0.245E-02
   1 F= -.61415661E+03 E0= -.61415661E+03  d E =-.529178E-21  mag=    54.0000
```

```
  FREE ENERGIE OF THE ION-ELECTRON SYSTEM (eV)
  ---------------------------------------------------
  free  energy   TOTEN  =      -614.15661011 eV

  energy  without entropy=     -614.15661011  energy(sigma->0) =     -614.15661011
 POSITION                                       TOTAL-FORCE (eV/Angst)
 -----------------------------------------------------------------------------------
      5.20623     -4.83718     -7.25953        -0.018113     -0.015242      0.019353
      0.03372     -3.87476     -1.59689        -0.002044      0.000473     -0.004266
      3.40252     -3.88508     -1.54649        -0.001357      0.001049     -0.004122
      6.77133     -3.89540     -1.49608        -0.000598      0.001518     -0.003806
     10.14013     -3.90572     -1.44567        -0.001980     -0.001976     -0.001994
      8.56330    -10.65158     -7.26721        -0.002918     -0.000108     -0.003185
      3.39079     -9.68916     -1.60457        -0.000721      0.002297     -0.004166
      6.75959     -9.69948     -1.55416        -0.001063      0.001483     -0.004370
     10.12840     -9.70980     -1.50375        -0.002664      0.001442     -0.003080
      6.68042     -7.75403      1.58154        -0.052180      0.021569      0.059470
      1.75825     -2.88142     -4.17424         0.005944     -0.001199      0.004510
      5.12706     -2.89173     -4.12383         0.003167     -0.000408      0.004014
      8.49586     -2.90205     -4.07342         0.001504     -0.001799      0.003737
      3.32335     -1.93963      1.58922         0.000772     -0.005161      0.006300
      1.74651     -8.68550     -4.23233         0.001970      0.000920      0.003475
      5.11532     -8.69581     -4.18192         0.003425     -0.000118      0.003928
      8.48412     -8.70613     -4.13151         0.006673      0.001280      0.005622
     11.85293     -8.71645     -4.08110        -0.014271      0.000722      0.004454
     15.18720     -6.82255     -1.39845        -0.017070     -0.001864     -0.005881
      1.72372     -0.97720     -1.54200         0.004157     -0.001231     -0.004274
      0.14688     -7.72306     -7.36355         0.000997     -0.002633     -0.006042
      3.51569     -7.73338     -7.31314        -0.000504     -0.001439     -0.006413
      6.88449     -7.74370     -7.26273        -0.001710     -0.007561     -0.003318
      1.71198     -6.78128     -1.60009        -0.000751     -0.004341     -0.006014
      5.08079     -6.79160     -1.54968         0.000899     -0.003096     -0.005849
      8.44959     -6.80192     -1.49927         0.003542     -0.003842     -0.005354
     11.81840     -6.81223     -1.44886        -0.060733      0.022612      0.054381
     -3.30055     -5.76866     -4.27954        -0.000645      0.002690      0.006667
      0.06825     -5.77898     -4.22913         0.000399      0.000531      0.007769
      3.43706     -5.78930     -4.17873         0.001716      0.003993      0.005903
      6.80586     -5.79961     -4.12832         0.001056      0.003432      0.005690
     10.17467     -5.80993     -4.07791         0.000413      0.002821      0.005708
      5.00215     -4.84752      1.58473        -0.015610     -0.013193      0.029736
      8.37096     -4.85783      1.63514        -0.000316      0.004011      0.006886
     11.73976     -4.86815      1.68555         0.001365      0.003944      0.005542
     10.16293    -11.61401     -4.13599         0.001656      0.004886      0.005809
     13.50337     -7.76768     -2.72893         0.225285     -0.028068     -0.133234
      8.34750     -6.80716      2.92278        -0.028352     -0.010435     -0.007049
      3.42533     -1.93454     -2.83300        -0.003671     -0.003818      0.001262
      6.79414     -1.94486     -2.78260        -0.000777     -0.003695      0.000856
      5.21730     -8.69072     -8.60414         0.001999      0.000406      0.000329
      0.04479     -7.72830     -2.94150         0.002043      0.000350      0.000072
      3.41359     -7.73862     -2.89109        -0.000775     -0.004029      0.000819
      6.78240     -7.74894     -2.84068        -0.003744     -0.004088      0.001382
     10.15120     -7.75926     -2.79027        -0.029071     -0.010691     -0.007398
     -1.63336     -4.82164     -2.93813         0.005082      0.026858     -0.015877
      1.73544     -4.83195     -2.88772        -0.001749      0.004181     -0.001236
      5.10425     -4.84227     -2.83731        -0.002505      0.002174     -0.001561
      8.47305     -4.85259     -2.78690        -0.001641      0.004208     -0.000952
     11.84186     -4.86291     -2.73650         0.005280      0.027385     -0.015960
      6.66934     -3.90049      2.92614        -0.003667     -0.009496      0.000996
      5.09251    -10.64635     -2.89540        -0.002358      0.000895      0.000062
      8.46132    -10.65667     -2.84499        -0.002201      0.000769     -0.000252
      3.53915     -5.78405     -8.60077        -0.003590     -0.009373      0.000921
 -----------------------------------------------------------------------------------
    total drift:                               -0.000009     -0.000361      0.001030
```

## Frequencies at the wave vectors that the supercell holds, in THz

(−0.222, −0.111, 0.333): 1.96 2.73 3.94 4.16 5.75 6.41 7.83 7.84 8.07 8.41 8.74 9.13 9.24 9.25 9.69 10.29 10.36 11.07

(0.111, −0.444, 0.333): 2.23 2.70 3.29 3.82 4.54 5.30 7.88 7.96 8.44 8.55 8.80 8.88 9.20 9.20 9.97 10.55 10.66 10.94

(−0.333, 0.333, 0.000): 3.28 3.92 3.96 5.27 5.81 6.33 7.78 7.84 8.06 8.23 8.67 9.07 9.24 9.39 9.51 9.55 10.59 11.08

(−0.444, −0.222, −0.333): 3.85 4.16 4.71 5.45 6.23 6.53 7.77 7.85 7.88 8.17 8.83 9.05 9.28 9.38 9.49 9.59 10.53 10.81
